# Excerpts of the DFT runs: Ti6Sn2PbBr36

Calculated with VASP (r²SCAN+rVV10).

The nominal charges in Ti6Sn2PbBr36 are Ti +4, Sn +4, Pb +4 and Br -1.

VASP, the last line of OSZICAR for every state that had DFT:
polymorph F1, state F1-1, 45 atoms: 1 F= -.71408083E+03 E0= -.71408083E+03  d E =-.500692E-18
    E0 / atoms = -714.08083 / 45 = -15.86846 eV
polymorph F1, state F1-10, 45 atoms: 1 F= -.71406901E+03 E0= -.71406901E+03  d E =-.703869E-34
    E0 / atoms = -714.06901 / 45 = -15.86820 eV
polymorph F1, state F1-SQS, 45 atoms: 1 F= -.71406434E+03 E0= -.71406434E+03  d E =-.165118E-23
    E0 / atoms = -714.06434 / 45 = -15.86810 eV
polymorph F1, state F1-18, 45 atoms: 1 F= -.71406050E+03 E0= -.71406050E+03  d E =-.202865E-24
    E0 / atoms = -714.06050 / 45 = -15.86801 eV
polymorph F1, state F1-24, 45 atoms: 1 F= -.71404967E+03 E0= -.71404967E+03  d E =-.339631E-29
    E0 / atoms = -714.04967 / 45 = -15.86777 eV
polymorph F2, state F2-1, 45 atoms: 1 F= -.71401229E+03 E0= -.71401229E+03  d E =-.563500E-38
    E0 / atoms = -714.01229 / 45 = -15.86694 eV
polymorph F2, state F2-3, 45 atoms: 1 F= -.71400886E+03 E0= -.71400886E+03  d E =-.266597E-30
    E0 / atoms = -714.00886 / 45 = -15.86686 eV
polymorph F2, state F2-4, 45 atoms: 1 F= -.71400655E+03 E0= -.71400655E+03  d E =-.738490E-22
    E0 / atoms = -714.00655 / 45 = -15.86681 eV
polymorph F2, state F2-6, 45 atoms: 1 F= -.71400320E+03 E0= -.71400320E+03  d E =-.166457E-14
    E0 / atoms = -714.00320 / 45 = -15.86674 eV
polymorph F3, state F3-1, 45 atoms: 1 F= -.71396531E+03 E0= -.71396531E+03  d E =-.506849E-15
    E0 / atoms = -713.96531 / 45 = -15.86590 eV
polymorph F3, state F3-28, 45 atoms: 1 F= -.71395644E+03 E0= -.71395644E+03  d E =-.218947-133
    E0 / atoms = -713.95644 / 45 = -15.86570 eV
polymorph F3, state F3-55, 45 atoms: 1 F= -.71394271E+03 E0= -.71394271E+03  d E =-.907876E-43
    E0 / atoms = -713.94271 / 45 = -15.86539 eV
polymorph F3, state F3-78, 45 atoms: 1 F= -.71393028E+03 E0= -.71393028E+03  d E =-.216563E-19
    E0 / atoms = -713.93028 / 45 = -15.86512 eV
polymorph S271, state S270, 45 atoms: 1 F= -.71380498E+03 E0= -.71380498E+03  d E =-.232759-143
    E0 / atoms = -713.80498 / 45 = -15.86233 eV
polymorph S271, state S271, 45 atoms: 1 F= -.71380220E+03 E0= -.71380220E+03  d E =-.202161E-16
    E0 / atoms = -713.80220 / 45 = -15.86227 eV
polymorph S276, state S272, 45 atoms: 1 F= -.71379644E+03 E0= -.71379644E+03  d E =-.156549E-21
    E0 / atoms = -713.79644 / 45 = -15.86214 eV
polymorph S276, state S276, 45 atoms: 1 F= -.71378559E+03 E0= -.71378559E+03  d E =-.261162E-19
    E0 / atoms = -713.78559 / 45 = -15.86190 eV
polymorph S277, state S277, 45 atoms: 1 F= -.71378429E+03 E0= -.71378429E+03  d E =-.232403-141
    E0 / atoms = -713.78429 / 45 = -15.86187 eV
polymorph S293, state S293, 45 atoms: 1 F= -.71373358E+03 E0= -.71373358E+03  d E =-.300153E-14
    E0 / atoms = -713.73358 / 45 = -15.86075 eV
polymorph S292, state S292, 45 atoms: 1 F= -.71373241E+03 E0= -.71373241E+03  d E =-.964651E-17
    E0 / atoms = -713.73241 / 45 = -15.86072 eV
polymorph S293, state S300, 45 atoms: 1 F= -.71370131E+03 E0= -.71370131E+03  d E =-.243244-103
    E0 / atoms = -713.70131 / 45 = -15.86003 eV
polymorph S294, state S290, 45 atoms: 1 F= -.71369302E+03 E0= -.71369302E+03  d E =-.378036-128
    E0 / atoms = -713.69302 / 45 = -15.85984 eV
polymorph S291, state S291, 45 atoms: 1 F= -.71369098E+03 E0= -.71369098E+03  d E =-.155097E-20
    E0 / atoms = -713.69098 / 45 = -15.85980 eV
polymorph S294, state S294, 45 atoms: 1 F= -.71368605E+03 E0= -.71368605E+03  d E =-.117568-138
    E0 / atoms = -713.68605 / 45 = -15.85969 eV
polymorph S291, state S297, 45 atoms: 1 F= -.71368044E+03 E0= -.71368044E+03  d E =-.174919E-15
    E0 / atoms = -713.68044 / 45 = -15.85957 eV
polymorph S294, state S298, 45 atoms: 1 F= -.71366311E+03 E0= -.71366311E+03  d E =-.210042E-12
    E0 / atoms = -713.66311 / 45 = -15.85918 eV
polymorph S293, state S355, 45 atoms: 1 F= -.71362067E+03 E0= -.71362067E+03  d E =-.345124-139
    E0 / atoms = -713.62067 / 45 = -15.85824 eV
The same for the competing phases that are in no reaction up to 1200 K:
Br2Sn (a lone molecule), 3 atoms: 1 F= -.51517356E+02 E0= -.51517356E+02  d E =-.344934E-14
    E0 / atoms = -51.51736 / 3 = -17.17245 eV

VASP's OSZICAR for state F1-10:
       N       E                     dE             d eps       ncg     rms          rms(c)
DAV:   1    -0.714556090792E+03   -0.71456E+03   -0.68506E+00  6888   0.157E+01    0.457E+00
DAV:   2    -0.714488228628E+03    0.67862E-01   -0.15491E+00  7080   0.151E+01    0.465E+00
DAV:   3    -0.714048411067E+03    0.43982E+00   -0.35951E-01  7368   0.920E+00    0.986E-01
DAV:   4    -0.714072655475E+03   -0.24244E-01   -0.93358E-02  7424   0.180E+00    0.527E-01
DAV:   5    -0.714069986403E+03    0.26691E-02   -0.19070E-02  7472   0.102E+00    0.321E-01
DAV:   6    -0.714069160497E+03    0.82591E-03   -0.41737E-03  7480   0.587E-01    0.145E-01
DAV:   7    -0.714068986127E+03    0.17437E-03   -0.11502E-03  7024   0.234E-01    0.412E-02
DAV:   8    -0.714069014500E+03   -0.28373E-04   -0.78385E-05  4328   0.105E-01    0.155E-02
DAV:   9    -0.714069008175E+03    0.63250E-05   -0.52429E-05  3896   0.561E-02
   1 F= -.71406901E+03 E0= -.71406901E+03  d E =-.703869E-34

VASP's OUTCAR for state F1-10, positions and forces, with the atoms in the order Ti Ti Ti Ti Ti Ti Br Br Br Br Br Br Br Br Br Br Br Br Br Br Br Br Br Br Br Br Br Br Br Br Br Br Br Br Br Br Br Br Br Br Br Br Sn Sn Pb:
 POSITION                                       TOTAL-FORCE (eV/Angst)
 -----------------------------------------------------------------------------------
     11.00120      4.05945     11.86300        -0.001654     -0.004992     -0.000987
     11.00157      9.96065      9.89917        -0.005861      0.005643     -0.002034
      5.50132      7.94901      3.94387        -0.000313      0.003843      0.007236
     11.03303      1.99212      1.97428        -0.001427      0.001694     -0.003957
     11.01288      7.89932      0.00648         0.008457      0.005169      0.024215
     11.03124      0.06245      7.90985        -0.000794      0.002522      0.000581
     15.09040      3.97002      9.88118        -0.012853      0.005867      0.011353
     12.50300      9.95271      4.03072        -0.006906     -0.016534     -0.004736
      9.68993      0.09831      1.97696         0.003031     -0.002205     -0.002344
     12.39498      1.93919      7.88391         0.003220      0.002638      0.001294
     15.22428      7.96417      5.84807        -0.004736      0.009130      0.002472
     12.37826      5.92985     11.83752         0.001458      0.006404      0.000833
     15.18345      7.97259      9.96386         0.003542     -0.003740     -0.008145
     12.50276      5.98849      8.01060         0.007648      0.002452      0.020466
      9.68076      3.88107      1.95401        -0.000521      0.002322      0.002194
     12.34791      9.96977      8.00706         0.005241     -0.002553      0.000086
      9.67632      0.07563      6.02542        -0.004224     -0.002327     -0.001472
      6.90976      2.06180      3.97099         0.014908      0.008021      0.002357
      9.64623      7.87846      1.88233        -0.004608     -0.001971     -0.001267
      6.94470      2.03939      7.95332         0.012194     -0.014220      0.003979
      9.54262      3.90613      5.96694        -0.016069     -0.020966     -0.009087
     12.31987      2.14698     11.84332         0.004060     -0.002236      0.000518
      9.69535      0.09498      9.80978        -0.002021     -0.000312      0.005790
      6.84190      6.05312      3.91888        -0.001445     -0.007639     -0.000786
      9.60846     11.84209      1.96670        -0.003994      0.009776     -0.006653
     12.34867      9.97176     11.79137         0.002013     -0.001346      0.007600
      9.54056      8.07515      5.91201        -0.017360      0.024129      0.000376
      1.34414      1.98601      0.09416         0.001840     -0.000113     -0.002993
      9.63443      4.08545      9.98870        -0.002309     -0.001007     -0.006353
      6.89421      6.04035      7.93983         0.001558      0.009734     -0.005999
      9.53086     11.87532      5.94276        -0.001094      0.001376      0.015935
     12.38433      6.02493      0.03986         0.003255     -0.001840     -0.003738
      9.65908      8.06517      9.91272        -0.000919     -0.004942     -0.002749
      6.84645      9.84033      3.91513         0.003054     -0.001457     -0.003447
      4.17048      4.00180      1.90422        -0.000882     -0.001791      0.006164
     17.84602     10.02264      7.91528        -0.000184     -0.004877     -0.005488
     15.12362      3.98914      5.88302        -0.000276      0.000353     -0.015455
     12.37147      2.00014      3.87189        -0.001422     -0.001308      0.003574
     20.68777     11.84298      9.88875        -0.002880      0.004604      0.002087
     12.48167      5.98416      3.84279         0.022652      0.003599     -0.013301
     15.17261      7.96055      2.05867         0.002709      0.000360     -0.004287
     12.34346      9.80289      0.03265        -0.000754      0.002830     -0.001506
      5.52171      0.03418      3.96982        -0.004157     -0.007004     -0.015885
      5.49405      4.02193      7.90209        -0.002398     -0.004506      0.003443
     11.01640      5.99144      5.93513         0.001220     -0.002580      0.000116
 -----------------------------------------------------------------------------------
    total drift:                                0.000301     -0.000504      0.000085
